# Thermal expansion and heat capacity: KEr3Te3Br18Cl4, polymorph S620

The nominal charges in KEr3Te3Br18Cl4 are K +1, Er +3, Te +4, Br -1 and Cl -1.

Thermal expansion and heat capacity of polymorph S620, from harmonic phonons in the learned potential
| At 300 K | Value | Error bar | The bar covers |
| --- | --- | --- | --- |
| Volume expansion, first order (10⁻⁶/K) | 105.6 | ±12.0 | the two theories; the potential against DFT |
| Volume expansion, quasi-harmonic over volume (10⁻⁶/K) | 117.6 | ±13.0 | the two theories; the fit's range; the potential against DFT |
| Grüneisen parameter, αBV/Cv | 0.87 | ±0.10 | the two theories; the potential against DFT |
| Cp (J/(K mol of atoms)) | 24.79 | ±0.16 | the expansion's bar |
| Vibrational entropy (J/(K mol of atoms)) | 46.70 | ±0.12 | the potential against DFT |
| Static bulk modulus (GPa) | 9.5 | ±0.1 | the potential against DFT |
| Bulk modulus, quasi-harmonic over volume (GPa) | 7.2 | ±0.2 | the fit's range; the potential against DFT |
| Cp (J/(g K)) | 0.287 | ±0.002 | the expansion's bar |
| Debye temperature of the hot limit, from the mean square frequency (K) | 249 | not calculated | nothing |

Linear expansion of S620 at 300 K, to first order (10⁻⁶/K)
| Run | Along a | Along b | Along c | Least principal value | Middle | Greatest |
| --- | --- | --- | --- | --- | --- | --- |
| Main | 7.2 | 71.5 | 33.0 | −9.4 | 41.5 | 73.6 |

Against temperature
| T (K) | Volume expansion, first order (10⁻⁶/K) | Volume expansion, quasi-harmonic over volume (10⁻⁶/K) | Cp, first order (J/(g K)) | Bulk modulus, quasi-harmonic over volume (GPa) |
| --- | --- | --- | --- | --- |
| 100 | 96.6 | 97.2 | 0.227 | 8.6 |
| 200 | 103.9 | 110.3 | 0.273 | 7.9 |
| 300 | 105.6 | 117.6 | 0.287 | 7.2 |
| 400 | 106.3 | none | 0.294 | none |

Sources of the error bar on the first-order volume expansion of S620, added in quadrature
| Source | Arithmetic | Change (10⁻⁶/K) |
| --- | --- | --- |
| the two theories | 117.59 − 105.63 | 11.96 |
| the potential against DFT | 105.63 × (1.01²/1.01 − 1) | 1.06 |

Limits and warnings
No bar covers anharmonicity beyond the quasi-harmonic level or the functional's error. The test against DFT enters only as overall ratios of the forces in a fixed cell, and strains nothing, so the potential's error can be far over these bars, most of all in the bulk modulus.
A repeat of S620 in a supercell of 116 atoms had 0.58% of its interpolated modes imaginary beyond 0.3i THz, so it gives no value, and the results are sensitive to those settings.
With the force constants interpolated between the supercell's own wave vectors, S620 has imaginary modes down to 0.42i THz, which are left out of any sum that meets them. At q = (1/2, 1/2, 1/2) in the conventional cell's reciprocal axes, interpolation gives 0.40i THz, and a supercell that holds that wave vector gives 0.34i THz. So the structure may distort when cold, and values that hang on the lowest modes are unsure.
In S620 58% of the rms force at 600 K isn't harmonic, so its values at that temperature and above are rough.
For K in S620 54% of the rms force isn't harmonic at 100 K, so that element's motion is rough from there.
No separate long-range electric term is added to the phonons, so the splitting of longitudinal from transverse optical modes is missing at Γ and rough near it.
Values above room temperature assume that the phase survives.

Wall time and hardware
The relaxation and the phonons at rest, under strain and at each volume, with their tests, in the learned potential, for S620 (58 atoms in the cell): 16 s on one H100 and 20 CPU cores, both shared with up to five other calculations.
